# Phonons of CaBr2 in DFT: Ca2GaBr3O10

Calculated with VASP (r²SCAN+rVV10) and phonopy.

## The displacements

| Run | Atom | Displacement (Å) | Energy above the undisplaced cell (meV) | Restoring force over displacement (eV/Å²) | Electronic steps |
| --- | --- | --- | --- | --- | --- |
| 1 | Ca 1 | 0.0157 −0.0045 0.0116 | 1.04 | 5.170 | 10 |
| 2 | Br 14 | 0.0157 −0.0045 0.0116 | 0.56 | 3.435 | 11 |
| 3 | Br 14 | −0.0157 0.0045 −0.0116 | 0.79 | 3.337 | 10 |
| 4 | Ca 1 | −0.0157 0.0045 −0.0116 | 1.04 | 5.168 | 10 |

## The run that the report quotes

```
DAV:   4    -0.581388277129E+03    0.38010E-02   -0.31818E-02   640   0.640E-01    0.395E-01
DAV:   5    -0.581382351332E+03    0.59258E-02   -0.43278E-02   592   0.465E-01    0.113E-01
DAV:   6    -0.581382616968E+03   -0.26564E-03   -0.24492E-03   584   0.227E-01    0.115E-01
DAV:   7    -0.581382711132E+03   -0.94164E-04   -0.46156E-04   536   0.513E-02    0.289E-02
DAV:   8    -0.581382657182E+03    0.53950E-04   -0.93585E-05   592   0.345E-02    0.177E-02
DAV:   9    -0.581382646933E+03    0.10249E-04   -0.42789E-05   504   0.132E-02    0.109E-02
DAV:  10    -0.581382648039E+03   -0.11056E-05   -0.40244E-06   392   0.696E-03
   1 F= -.58138265E+03 E0= -.58138265E+03  d E =-.542098E-25
```

```
  FREE ENERGIE OF THE ION-ELECTRON SYSTEM (eV)
  ---------------------------------------------------
  free  energy   TOTEN  =      -581.38264804 eV

  energy  without entropy=     -581.38264804  energy(sigma->0) =     -581.38264804
 POSITION                                       TOTAL-FORCE (eV/Angst)
 -----------------------------------------------------------------------------------
     10.58812     -3.66693     -9.35953        -0.089978      0.025894     -0.046723
      6.34347     -3.66241     -9.37110         0.012550     -0.001992     -0.002298
     10.57245     -6.10401     -3.12370         0.002512     -0.000456      0.001239
      6.34347     -6.10401     -3.12370        -0.005889      0.006964     -0.008330
     10.57245      1.22080     -3.12370         0.003313     -0.008062     -0.001100
      6.34347      1.22080     -3.12370        -0.006025      0.006902     -0.008114
     10.57245     -1.22080      3.12370         0.002435     -0.000412      0.001264
      6.34347     -1.22080      3.12370         0.012793     -0.001773     -0.002120
     12.68694     -2.44160     -3.12370         0.003052     -0.001029      0.001845
      8.45796     -2.44160     -3.12370        -0.001459      0.000441     -0.001124
      4.22898     -2.44160     -3.12370        -0.001361      0.000409     -0.001099
      8.45796     -4.88321      3.12370         0.003089     -0.001244      0.001932
      8.45796     -0.00000     -9.37110         0.003487     -0.008008     -0.001200
      6.34347      3.66241     -4.67913         0.022211      0.008360      0.030696
     10.57245      1.22080      1.56827        -0.002200     -0.000573      0.008353
      8.45796     -7.32481     -4.67913        -0.001387     -0.001565      0.009744
      4.22898     -7.32481     -4.67913         0.004905     -0.014687      0.024934
      8.45796      0.00000     -4.67913         0.002443      0.001094      0.010942
      4.22898      0.00000     -4.67913         0.000003     -0.000161      0.009086
      8.45796     -2.44160      1.56827        -0.001936      0.000551      0.008055
      4.22898     -2.44160      1.56827         0.010313     -0.003610      0.004447
     10.57245     -3.66240     -4.67913         0.000077     -0.001144      0.008259
      6.34347     -3.66240     -4.67913        -0.000003      0.000258      0.010599
     10.57245     -6.10401      1.56827        -0.001098      0.001122      0.008630
     12.68694      0.00000     -4.67913        -0.000695      0.000063      0.007896
     14.80143     -3.66240     -4.67913        -0.002540      0.001171      0.008551
      8.45796     -2.44160     -7.81567         0.009814     -0.003988     -0.012552
     12.68694     -4.88321     -1.56827        -0.002157     -0.000190     -0.008918
      8.45796     -4.88321     -1.56827        -0.001026     -0.001381     -0.009057
      4.22898     -4.88321     -1.56827         0.001098      0.001129     -0.007207
      8.45796      2.44160     -1.56827         0.006059     -0.015380      0.006859
      6.34347     -6.10401     -7.81567        -0.000876     -0.000827     -0.008021
     10.57245     -8.54561     -1.56827        -0.002798     -0.000476     -0.010155
     12.68695     -2.44160     -7.81567         0.023154      0.008657      0.013413
     10.57245     -1.22080     -1.56827         0.000296      0.000538     -0.009587
      6.34347     -1.22080     -1.56827         0.000815      0.000774     -0.008067
      2.11449     -1.22080     -1.56827        -0.000168      0.000451     -0.010643
     12.68695      2.44160     -1.56827        -0.002144      0.001686     -0.010599
      6.34347      1.22080     -7.81567        -0.000679      0.000492     -0.009830
 -----------------------------------------------------------------------------------
    total drift:                                0.000142     -0.000158      0.000191
```

## Frequencies at the wave vectors that the supercell holds, in THz

(0.231, 0.077, 0.154): 0.99 1.57 2.19 2.94 3.34 3.74 5.47 5.87 7.22

(−0.462, −0.154, −0.308): 1.39 2.26 2.90 3.05 3.16 3.68 5.09 5.81 7.10

Further known sources of error: the electrons' incomplete convergence; the phonons' missing dipole–dipole term.
